# A search for the first reaction for F2-1: Ge2Bi3Sb3F32

Its self-consistent runs, the preliminary ones and those for corrections included. Energies and band edges depend on the cutoff and k-points, and different programs and functionals share no zero
| Program | Functional | Cutoff (eV) | Cell | Å³/atom | k-points | Energy (eV) | Pressure (GPa) | Largest force (eV/Å) |
| --- | --- | --- | --- | --- | --- | --- | --- | --- |
| VASP | r2scan+rvv10 (spin) | 500 | Sb4F20 | 16.117 | 7 | −214.91532 |  | 0.2556 |
| VASP | r2scan+rvv10 | 600 | Sb4F20 | 13.867 | 6 | −215.24905 | −0.118 | 0.0320 |
| VASP | r2scan+rvv10 | 600 | Sb4F20 | 13.797 | 6 | −215.25058 | 0.140 | 0.0032 |
| VASP | r2scan+rvv10 | 600 | Sb4F20 | 13.797 | 24 | −215.25056 | 0.412 | 0.0062 |
| VASP | r2scan+rvv10 (spin) | 500 | Bi2Ge2F14 | 14.236 | 8 | −229.93893 |  | 0.1703 |
| VASP | r2scan+rvv10 | 600 | Bi2Ge2F14 | 13.704 | 6 | −229.97059 | 0.041 | 0.0163 |
| VASP | r2scan+rvv10 | 600 | Bi2Ge2F14 | 13.704 | 28 | −229.97036 | 0.002 | 0.0164 |
| VASP | r2scan+rvv10 (spin) | 500 | Sb2Bi2F16 | 14.417 | 14 | −262.16200 |  | 0.1628 |
| VASP | r2scan+rvv10 | 600 | Sb2Bi2F16 | 14.295 | 7 | −262.17020 | 0.096 | 0.0370 |
| VASP | r2scan+rvv10 | 600 | Sb2Bi2F16 | 14.295 | 38 | −262.17056 | 0.316 | 0.0311 |
| VASP | r2scan+rvv10 (spin) | 500 | Sb1F5 | 14.772 | 11 | −53.83589 |  | 0.1006 |
| VASP | r2scan+rvv10 | 600 | Sb1F5 | 13.246 | 9 | −53.86921 | −0.037 | 0.0068 |
| VASP | r2scan+rvv10 | 600 | Sb1F5 | 13.246 | 42 | −53.87094 | 0.016 | 0.0086 |
| VASP | r2scan+rvv10 (spin) | 500 | Ge2O4 | 9.317 | 24 | −61.27382 |  | 0.2154 |
| VASP | r2scan+rvv10 | 600 | Ge2O4 | 9.285 | 16 | −61.29690 | −0.192 | 0.0018 |
| VASP | r2scan+rvv10 | 600 | Ge2O4 | 9.285 | 72 | −61.30058 | 0.066 | 0.0069 |
| VASP | r2scan+rvv10 (spin) | 500 | F24O8Sb4 | 13.734 | 4 | −276.20906 |  | 1.0411 |
| VASP | r2scan+rvv10 (spin) | 600 | F24O8Sb4 | 13.253 | 4 | −276.25718 | 0.109 | 0.0288 |
| VASP | r2scan+rvv10 | 500 | F24O8Sb4 | 13.253 | 4 | −274.34363 |  | 0.0680 |
| VASP | r2scan+rvv10 (spin) | 500 | F24O8Sb4 | 13.253 | 4 | −276.27736 |  | 0.1665 |
| VASP | r2scan+rvv10 (spin) | 500 | F24O8Sb4 | 13.253 | 8 | −276.88458 |  | 0.5728 |
| VASP | r2scan+rvv10 (spin) | 600 | F24O8Sb4 | 13.211 | 8 | −277.53454 | −0.005 | 0.0280 |
| VASP | r2scan+rvv10 (spin) | 600 | F24O8Sb4 | 13.211 | 12 | −277.53553 | −0.078 | 0.0281 |
| VASP | r2scan+rvv10 (spin) | 500 | Sb4O8F24 | 14.534 | 4 | −259.31212 |  | 0.5195 |
| VASP | r2scan+rvv10 (spin) | 600 | Sb4O8F24 | 12.873 | 3 | −259.89510 | 0.082 | 0.0062 |
| VASP | r2scan+rvv10 | 500 | Sb4O8F24 | 12.873 | 4 | −244.86090 |  | 5.7779 |
| VASP | r2scan+rvv10 (spin) | 500 | Sb4O8F24 | 12.873 | 4 | −259.97125 |  | 0.0074 |
| VASP | r2scan+rvv10 (spin) | 500 | Sb4O8F24 | 12.873 | 8 | −255.92692 |  | 0.9849 |
| VASP | r2scan+rvv10 (spin) | 500 | Sb4O8F24 | 12.873 | 4 | −254.96046 |  | 0.9580 |
| VASP | r2scan+rvv10 (spin) | 500 | Sb4O8F24 | 12.873 | 8 | −259.94922 |  | 0.0125 |
| VASP | r2scan+rvv10 | 600 | Sb4O8F24 | 13.019 | 3 | −274.33044 | −0.041 | 0.0361 |
| VASP | r2scan+rvv10 | 600 | Sb4O8F24 | 13.126 | 4 | −274.33269 | −0.016 | 0.0111 |
| VASP | r2scan+rvv10 | 600 | Sb4O8F24 | 13.126 | 11 | −274.33343 | −0.056 | 0.0067 |
| VASP | r2scan+rvv10 (spin) | 600 | Sb4O8F24 | 12.873 | 8 | −259.89501 | −0.004 | 0.0072 |
| VASP | r2scan+rvv10 (spin) | 500 | Sb4O8F24 | 13.126 | 4 | −276.23951 |  | 0.2494 |
| VASP | r2scan+rvv10 (spin) | 500 | Sb4O8F24 | 13.126 | 8 | −276.85395 |  | 0.5570 |
| VASP | r2scan+rvv10 (spin) | 600 | Sb4O8F24 | 13.225 | 8 | −277.53566 | −0.020 | 0.0227 |
| VASP | r2scan+rvv10 (spin) | 600 | Sb4O8F24 | 13.225 | 12 | −277.53660 | −0.105 | 0.0222 |
